# Phonons of SnSe2 in DFT: Si3SnHgSe9

Calculated with VASP (r²SCAN+rVV10) and phonopy.

## The displacements

| Run | Atom | Displacement (Å) | Energy above the undisplaced cell (meV) | Restoring force over displacement (eV/Å²) | Electronic steps |
| --- | --- | --- | --- | --- | --- |
| 1 | Se 1 | −0.0024 −0.0124 0.0155 | 1.95 | 7.229 | 12 |
| 2 | Sn 29 | −0.0024 −0.0124 0.0155 | 1.67 | 8.358 | 12 |
| 3 | Se 1 | 0.0024 0.0124 −0.0155 | 0.89 | 6.986 | 12 |
| 4 | Sn 29 | 0.0024 0.0124 −0.0155 | 1.67 | 8.358 | 14 |

## The run that the report quotes

```
DAV:   6    -0.755347439583E+03   -0.14758E-02   -0.24051E-03  6392   0.475E-01    0.479E-02
DAV:   7    -0.755347300040E+03    0.13954E-03   -0.26404E-04  6280   0.163E-01    0.243E-02
DAV:   8    -0.755347239341E+03    0.60699E-04   -0.29070E-05  4912   0.798E-02    0.136E-02
DAV:   9    -0.755347045490E+03    0.19385E-03   -0.67191E-06  3608   0.910E-02    0.715E-03
DAV:  10    -0.755347092684E+03   -0.47194E-04   -0.32479E-06  2928   0.405E-02    0.236E-03
DAV:  11    -0.755347090596E+03    0.20875E-05   -0.12105E-06  2432   0.199E-02    0.122E-03
DAV:  12    -0.755347089365E+03    0.12312E-05   -0.99722E-07  2432   0.182E-02
   1 F= -.75534709E+03 E0= -.75534709E+03  d E =-.876057E-15
```

```
  FREE ENERGIE OF THE ION-ELECTRON SYSTEM (eV)
  ---------------------------------------------------
  free  energy   TOTEN  =      -755.34708936 eV

  energy  without entropy=     -755.34708936  energy(sigma->0) =     -755.34708936
 POSITION                                       TOTAL-FORCE (eV/Angst)
 -----------------------------------------------------------------------------------
     -0.00238     -8.87106      4.69510         0.014280      0.072103     -0.161729
      3.83592     -8.85868      4.67958        -0.005471      0.000555     -0.039098
      0.00000     -2.21467      4.67958        -0.005149     -0.005722     -0.035691
      5.75388    -12.18068      4.67958         0.002904     -0.007987     -0.038780
      1.91796     -5.53667      4.67958        -0.003484     -0.010212     -0.039494
      5.75388     -5.53667      4.67958         0.002579      0.001156     -0.037746
      1.91796    -12.18068      4.67958         0.003176     -0.005248     -0.036419
      0.00000     -8.85868     10.93168        -0.000086      0.000276     -0.035425
      3.83592     -8.85868     10.93168        -0.000163      0.000492     -0.035022
      0.00000     -2.21467     10.93168        -0.000683     -0.000527     -0.034960
      5.75388    -12.18068     10.93168        -0.000323      0.000241     -0.034713
      1.91796     -5.53667     10.93168         0.000240     -0.000139     -0.034537
      5.75388     -5.53667     10.93168         0.000385      0.000306     -0.035077
      1.91796    -12.18068     10.93168         0.000760     -0.000336     -0.034977
      5.75388    -14.39535      1.57253         0.002451     -0.001143      0.036628
      1.91796     -7.75134      1.57253        -0.002984     -0.001613      0.037193
      5.75388     -7.75134      1.57253        -0.000597      0.000165      0.034905
      3.83592    -11.07335      1.57253         0.000464     -0.000024      0.035311
     -0.00000     -4.42934      1.57253         0.000172     -0.000616      0.034934
      3.83592     -4.42934      1.57253        -0.000257     -0.000664      0.034864
     -0.00000    -11.07335      1.57253         0.000024      0.000179      0.034424
      5.75388    -14.39535      7.82463        -0.005309      0.006856      0.039196
      1.91796     -7.75134      7.82463         0.003829      0.005196      0.036238
      5.75388     -7.75134      7.82463        -0.002313     -0.001524      0.035846
      3.83592    -11.07335      7.82463         0.002148      0.000573      0.034758
     -0.00000     -4.42934      7.82463        -0.000013     -0.000852      0.034047
      3.83592     -4.42934      7.82463        -0.000290     -0.000638      0.033196
     -0.00000    -11.07335      7.82463         0.000849     -0.016110      0.049723
      0.00000      0.00000      0.00000         0.000491     -0.000365     -0.000374
      1.91796     -9.96601      0.00000        -0.000931      0.000229     -0.000392
      5.75388     -9.96601      0.00000         0.001565     -0.000247     -0.000658
      3.83592    -13.28802      0.00000        -0.001216      0.000283     -0.001005
      0.00000     -6.64401      0.00000        -0.000822      0.000268     -0.000363
      3.83592     -6.64401      0.00000         0.000878     -0.000007     -0.000465
      1.91796     -3.32200      0.00000         0.000259      0.000964     -0.000405
      0.00000      0.00000      6.25211        -0.034965     -0.027194      0.045094
      1.91796     -9.96601      6.25211         0.026556     -0.023833      0.040070
      5.75388     -9.96601      6.25211         0.004605      0.000768      0.004637
      3.83592    -13.28802      6.25211        -0.001233     -0.001905      0.003393
      0.00000     -6.64401      6.25211        -0.002672      0.007969      0.017874
      3.83592     -6.64401      6.25211         0.001453     -0.000826      0.006481
      1.91796     -3.32200      6.25211        -0.001106      0.009154      0.008516
 -----------------------------------------------------------------------------------
    total drift:                               -0.000029      0.000033      0.000369
```

## Frequencies at the wave vectors that the supercell holds, in THz

(0.000, 0.000, 0.500): 0.66 0.66 0.90 3.36 3.36 4.59 4.59 5.60 7.74

(−0.286, −0.143, 0.500): 1.52 2.58 3.44 3.90 4.30 5.03 5.16 5.63 6.28

(0.286, 0.143, 0.000): 1.57 2.54 3.49 3.72 4.43 5.07 5.21 5.55 6.36

Further known sources of error: the phonons' missing dipole–dipole term.
